# A search under pressure: Ba2AuF7

DFT here is VASP in r²SCAN+rVV10.

S1 at 5 GPa, as DFT relaxed it:
C2/m; a 17.778, b 5.315, c 6.416, α 90.0, β 99.5, γ 90.0
Ba 4i 0.419 0.500 0.721
Ba 4i 0.417 0.000 0.207
Au 4i 0.246 0.000 0.743
F 8j 0.182 0.748 0.582
F 8j 0.308 0.253 0.900
F 4i 0.062 0.500 0.180
F 4i 0.434 0.500 0.125
F 4h 0.000 0.251 0.500
Ba has 10 F at 2.55–2.86 Å; Au has 4 F at 1.92–1.94 Å.

VASP's OSZICAR for S1 at 5 GPa, and the stress from its OUTCAR, to which the script adds a correction for the finite basis (the Pulay stress):
       N       E                     dE             d eps       ncg     rms          rms(c)
DAV:   1    -0.308594084870E+03   -0.30859E+03   -0.45602E+00 12396   0.195E+01    0.101E+01
DAV:   2    -0.308548921635E+03    0.45163E-01   -0.66366E-01 12364   0.107E+01    0.457E+00
DAV:   3    -0.308537442435E+03    0.11479E-01   -0.10640E-01 13108   0.249E+00    0.157E+00
DAV:   4    -0.308535228141E+03    0.22143E-02   -0.24234E-02 13042   0.168E+00    0.408E-01
DAV:   5    -0.308534949592E+03    0.27855E-03   -0.42436E-03 12156   0.550E-01    0.132E-01
DAV:   6    -0.308534768231E+03    0.18136E-03   -0.12108E-03 11993   0.271E-01    0.440E-02
DAV:   7    -0.308534724205E+03    0.44027E-04   -0.14675E-04 12068   0.116E-01    0.231E-02
DAV:   8    -0.308534688762E+03    0.35443E-04   -0.62495E-05 10083   0.101E-01    0.110E-02
DAV:   9    -0.308534688893E+03   -0.13130E-06   -0.65794E-05 10212   0.540E-02    0.103E-02
DAV:  10    -0.308534690515E+03   -0.16225E-05   -0.13532E-05  6875   0.325E-02
   1 F= -.30853469E+03 E0= -.30853469E+03  d E =-.369456E-26
  in kB      46.45609    46.51272    46.47917    -0.00000     0.00000     0.08859
  external pressure =       46.48 kB  Pullay stress =        0.00 kB

S5 at 5 GPa, as DFT relaxed it:
C2/c; a 19.286, b 4.318, c 7.575, α 90.0, β 108.0, γ 90.0
Ba 8f 0.078 0.255 0.976
Au 4d 0.250 0.750 0.000
F 8f 0.069 0.247 0.637
F 8f 0.148 0.773 0.861
F 8f 0.227 0.603 0.628
F 4e 0.000 0.255 0.250
Ba has 11 F at 2.50–2.92 Å; Au has 4 F at 1.93 Å.

VASP's OSZICAR for S5 at 5 GPa, and the stress from its OUTCAR, to which the script adds a correction for the finite basis (the Pulay stress):
       N       E                     dE             d eps       ncg     rms          rms(c)
DAV:   1    -0.308444363342E+03   -0.30844E+03   -0.45663E+00  9528   0.200E+01    0.988E+00
DAV:   2    -0.308397120346E+03    0.47243E-01   -0.66764E-01  9246   0.110E+01    0.445E+00
DAV:   3    -0.308385844110E+03    0.11276E-01   -0.10839E-01 10056   0.242E+00    0.149E+00
DAV:   4    -0.308383479295E+03    0.23648E-02   -0.22682E-02 10094   0.161E+00    0.388E-01
DAV:   5    -0.308383124117E+03    0.35518E-03   -0.39118E-03 10008   0.555E-01    0.138E-01
DAV:   6    -0.308382933871E+03    0.19025E-03   -0.93977E-04  9131   0.253E-01    0.481E-02
DAV:   7    -0.308382889679E+03    0.44192E-04   -0.15048E-04  9264   0.115E-01    0.290E-02
DAV:   8    -0.308382847621E+03    0.42058E-04   -0.69877E-05  7949   0.115E-01    0.118E-02
DAV:   9    -0.308382847707E+03   -0.86507E-07   -0.69724E-05  8096   0.521E-02    0.119E-02
DAV:  10    -0.308382848192E+03   -0.48444E-06   -0.48529E-06  4502   0.246E-02
   1 F= -.30838285E+03 E0= -.30838285E+03  d E =-.833304-102
  in kB      46.73740    46.77002    46.90823    -0.00000     0.00000     0.11336
  external pressure =       46.81 kB  Pullay stress =        0.00 kB

S64 at 5 GPa, as DFT relaxed it:
P-1; a 7.609, b 8.475, c 9.470, α 90.7, β 105.9, γ 94.2
Ba 2i 0.172 0.389 0.169
Ba 2i 0.864 0.098 0.820
Ba 2i 0.663 0.645 0.185
Ba 2i 0.635 0.156 0.152
Au 2i 0.504 0.243 0.498
Au 1g 0.000 0.500 0.500
Au 1b 0.000 0.000 0.500
F 2i 0.665 0.418 0.995
F 2i 0.377 0.138 0.311
F 2i 0.642 0.335 0.687
F 2i 0.681 0.090 0.505
F 2i 0.326 0.396 0.492
F 2i 0.476 0.605 0.740
F 2i 0.454 0.886 0.137
F 2i 0.892 0.400 0.308
F 2i 0.966 0.308 0.598
F 2i 0.058 0.860 0.906
F 2i 0.725 0.843 0.987
F 2i 0.826 0.926 0.316
F 2i 0.912 0.845 0.615
F 2i 0.022 0.373 0.888
Ba has 9 or 11 F at 2.49–3.03 Å; Au has 4 F at 1.91–1.94 Å.

VASP's OSZICAR for S64 at 5 GPa, and the stress from its OUTCAR, to which the script adds a correction for the finite basis (the Pulay stress):
       N       E                     dE             d eps       ncg     rms          rms(c)
DAV:   1    -0.616454472118E+03   -0.61645E+03   -0.92057E+00 10632   0.169E+01    0.660E+00
DAV:   2    -0.616447085874E+03    0.73862E-02   -0.73590E-01 10034   0.609E+00    0.605E+00
DAV:   3    -0.616428348170E+03    0.18738E-01   -0.12539E-01 11648   0.194E+00    0.387E+00
DAV:   4    -0.616425294155E+03    0.30540E-02   -0.37748E-02 11320   0.171E+00    0.410E-01
DAV:   5    -0.616425265175E+03    0.28980E-04   -0.10848E-02 11224   0.703E-01    0.295E-01
DAV:   6    -0.616425119808E+03    0.14537E-03   -0.13650E-03 11768   0.270E-01    0.978E-02
DAV:   7    -0.616425083531E+03    0.36277E-04   -0.24601E-04 10632   0.191E-01    0.554E-02
DAV:   8    -0.616425075106E+03    0.84244E-05   -0.55038E-05  6816   0.520E-02
   1 F= -.61642508E+03 E0= -.61642508E+03  d E =-.248153E-17
  in kB      46.96701    47.24150    47.00739     0.00480     0.02028     0.16430
  external pressure =       47.07 kB  Pullay stress =        0.00 kB

BaAu2F8 at 5 GPa, as DFT relaxed it:
P-1; a 6.055, b 6.946, c 8.193, α 112.0, β 100.0, γ 103.6
Ba 2i 0.154 0.793 0.304
Au 1h 0.500 0.500 0.500
Au 2i 0.169 0.859 0.825
Au 1e 0.500 0.500 0.000
F 2i 0.192 0.570 0.696
F 2i 0.502 0.804 0.574
F 2i 0.814 0.485 0.011
F 2i 0.125 0.136 0.944
F 2i 0.652 0.091 0.936
F 2i 0.385 0.263 0.751
F 2i 0.009 0.160 0.408
F 2i 0.268 0.428 0.276
Ba has 12 F at 2.63–3.13 Å; Au has 4 F at 1.91–1.96 Å.

VASP's OSZICAR for BaAu2F8 at 5 GPa, and the stress from its OUTCAR, to which the script adds a correction for the finite basis (the Pulay stress):
       N       E                     dE             d eps       ncg     rms          rms(c)
DAV:   1    -0.343104724793E+03   -0.34310E+03   -0.52299E+00 12213   0.196E+01    0.116E+01
DAV:   2    -0.343090368349E+03    0.14356E-01   -0.32598E-01 11965   0.710E+00    0.611E+00
DAV:   3    -0.343091039582E+03   -0.67123E-03   -0.59809E-02 12837   0.199E+00    0.171E+00
DAV:   4    -0.343091736387E+03   -0.69681E-03   -0.70127E-03 12784   0.713E-01    0.295E-01
DAV:   5    -0.343091603049E+03    0.13334E-03   -0.83936E-04 12648   0.366E-01    0.975E-02
DAV:   6    -0.343091631319E+03   -0.28270E-04   -0.32668E-04 12192   0.136E-01    0.487E-02
DAV:   7    -0.343091626212E+03    0.51069E-05   -0.61715E-05  9096   0.678E-02
   1 F= -.34309163E+03 E0= -.34309163E+03  d E =-.210612E-39
  in kB      45.98024    46.66020    46.73741    -0.44064     0.25046    -0.28225
  external pressure =       46.46 kB  Pullay stress =        0.00 kB

BaF2 at 5 GPa, as DFT relaxed it:
Pnma; a 6.408, b 3.943, c 7.798, α 90.0, β 90.0, γ 90.0
Ba 4c 0.752 0.750 0.619
F 4c 0.537 0.250 0.821
F 4c 0.146 0.250 0.067
Ba has 9 F at 2.54–2.88 Å.

VASP's OSZICAR for BaF2 at 5 GPa, and the stress from its OUTCAR, to which the script adds a correction for the finite basis (the Pulay stress):
       N       E                     dE             d eps       ncg     rms          rms(c)
DAV:   1    -0.182263384987E+03   -0.18226E+03   -0.25347E+00  4304   0.128E+01    0.132E+00
DAV:   2    -0.182250476900E+03    0.12908E-01   -0.20062E-01  5176   0.458E+00    0.838E-01
DAV:   3    -0.182242913233E+03    0.75637E-02   -0.50462E-02  5640   0.180E+00    0.440E-01
DAV:   4    -0.182242394459E+03    0.51877E-03   -0.15399E-02  4984   0.116E+00    0.215E-01
DAV:   5    -0.182242078817E+03    0.31564E-03   -0.19958E-03  5104   0.357E-01    0.811E-02
DAV:   6    -0.182242149423E+03   -0.70606E-04   -0.30252E-04  4984   0.182E-01    0.391E-02
DAV:   7    -0.182242175201E+03   -0.25778E-04   -0.65082E-05  5080   0.619E-02    0.224E-02
DAV:   8    -0.182242160699E+03    0.14502E-04   -0.22562E-05  4056   0.423E-02    0.628E-03
DAV:   9    -0.182242160141E+03    0.55743E-06   -0.32998E-06  2752   0.230E-02
   1 F= -.18224216E+03 E0= -.18224216E+03  d E =-.645526E-26
  in kB      46.83880    47.52748    47.58658     0.00000     0.00000     0.00000
  external pressure =       47.32 kB  Pullay stress =        0.00 kB
